# Thermoelectric transport: Na2Li3In2Cu3Ag2Sn4S2O12, polymorph S3

The nominal charges in Na2Li3In2Cu3Ag2Sn4S2O12 are Na +1, Li +1, In +1, Cu +1, Ag +1, Sn +4, S -2 and O -2.

Seebeck coefficient from the bands alone at 300 K, by net doping, for S3 with a gap of 1.45 eV, in μV/K (VASP, r²SCAN without spin–orbit coupling; BoltzTraP2; ± is the largest change with a tenth of the k-points left out)
| State | Carriers | 10¹⁸ per cm³ | 10¹⁹ | 10²⁰ | 10¹⁹, with the rate following the density of states |
| --- | --- | --- | --- | --- | --- |
| S3 | holes (too heavy for band transport) | +604 | +406 ± 2 | +217 | +322 |
| S3 | electrons | −476 | −281 ± 1 | −113 | −233 |

No power factor or zT
Neither is given for holes and electrons, since their scattering wasn't calculated.
